# Phonons of HgGeF6 in DFT: Hg2Ge3Ru3Pb4F44

Calculated with VASP (r²SCAN+rVV10) and phonopy.

## The displacements

| Run | Atom | Displacement (Å) | Energy above the undisplaced cell (meV) | Restoring force over displacement (eV/Å²) | Electronic steps |
| --- | --- | --- | --- | --- | --- |
| 1 | F 1 | −0.0200 0.0000 0.0000 | 7.32 | 14.440 | 10 |
| 2 | F 1 | 0.0100 −0.0173 0.0000 | 6.05 | 7.952 | 11 |
| 3 | F 1 | −0.0091 0.0052 0.0170 | 7.58 | 16.110 | 10 |
| 4 | Ge 49 | −0.0091 0.0052 0.0170 | 11.86 | 37.068 | 10 |
| 5 | Hg 57 | −0.0091 0.0052 0.0170 | 6.14 | 8.519 | 11 |
| 6 | F 1 | 0.0200 0.0000 0.0000 | 7.11 | 13.399 | 13 |
| 7 | F 1 | −0.0100 0.0173 0.0000 | 6.01 | 8.086 | 10 |
| 8 | F 1 | 0.0091 −0.0052 −0.0170 | 7.47 | 14.862 | 12 |
| 9 | Ge 49 | 0.0091 −0.0052 −0.0170 | 11.86 | 37.067 | 11 |
| 10 | Hg 57 | 0.0091 −0.0052 −0.0170 | 6.14 | 8.518 | 11 |

Beyond their steps' own cost, the displaced supercells lie about 4.4 meV above the undisplaced one, or 0.069 meV/atom. The energies that are counted from it include that offset.

## The run that the report quotes

```
DAV:   4    -0.779077220133E+03   -0.36915E-03   -0.71292E-02  1200   0.163E+00    0.931E-01
DAV:   5    -0.779077278882E+03   -0.58749E-04   -0.48787E-03  1168   0.638E-01    0.224E-01
DAV:   6    -0.779077475367E+03   -0.19649E-03   -0.27324E-03  1312   0.236E-01    0.373E-01
DAV:   7    -0.779077591752E+03   -0.11639E-03   -0.19277E-04  1088   0.802E-02    0.162E-01
DAV:   8    -0.779077636846E+03   -0.45094E-04   -0.10554E-04  1072   0.777E-02    0.154E-01
DAV:   9    -0.779077676041E+03   -0.39195E-04   -0.12843E-05   632   0.260E-02    0.518E-02
DAV:  10    -0.779077676540E+03   -0.49913E-06   -0.43111E-06   544   0.198E-02
   1 F= -.77907768E+03 E0= -.77907768E+03  d E =-.234286E-36
```

```
  FREE ENERGIE OF THE ION-ELECTRON SYSTEM (eV)
  ---------------------------------------------------
  free  energy   TOTEN  =      -779.07767654 eV

  energy  without entropy=     -779.07767654  energy(sigma->0) =     -779.07767654
 POSITION                                       TOTAL-FORCE (eV/Angst)
 -----------------------------------------------------------------------------------
    -11.09544     -1.58141      8.38662        -0.002064      0.001039      0.008877
     -8.58289     -5.93329      8.38662        -0.166233      0.049156      0.133634
     -3.55778     -5.93329      8.38662        -0.000990      0.001227      0.012712
     -6.07033     -1.58141      8.38662        -0.006749      0.000311      0.012363
     -8.58289     -3.03204      3.67221        -0.001580      0.005947      0.000903
     -6.07033     -7.38391      3.67221         0.005021     -0.000755     -0.008083
     -1.04522     -7.38391      3.67221        -0.002633      0.002666      0.002038
     -3.55778     -3.03204      3.67221         0.000261      0.002672      0.001856
     -8.15806     -0.11449      8.38662        -0.004291     -0.003746      0.007585
     -5.64551     -4.46636      8.38662         0.009052     -0.006749      0.012971
     -0.62040     -4.46636      8.38662        -0.011347     -0.020564      0.052070
     -3.13295     -0.11449      8.38662         0.003705     -0.013363      0.011062
     -5.64551     -1.56511      3.67221        -0.002347     -0.002957      0.000997
     -3.13295     -5.91699      3.67221        -0.008722     -0.001711     -0.003604
      1.89216     -5.91699      3.67221        -0.001165     -0.004834     -0.001600
     -0.62040     -1.56511      3.67221        -0.010949      0.005941     -0.008707
     -8.38460     -2.65598      8.38662         0.003206      0.012067      0.014691
    -10.89715      1.69590      8.38662         0.010656     -0.001488      0.006969
     -5.87204      1.69590      8.38662         0.042431      0.074017      0.091350
     -3.35949     -2.65598      8.38662         0.004718     -0.000611      0.007542
     -5.87204     -4.10660      3.67221         0.004108     -0.002859     -0.000693
     -8.38460      0.24527      3.67221        -0.000940     -0.001354     -0.003110
     -3.35949      0.24527      3.67221         0.007415     -0.009773     -0.009548
     -0.84693     -4.10660      3.67221         0.002332      0.002081     -0.000181
     -9.20329     -1.69590      5.75662        -0.005438      0.001616     -0.007014
     -6.69073     -6.04777      5.75662        -0.000389     -0.010551     -0.016736
     -1.66562     -6.04777      5.75662        -0.008324     -0.001516     -0.009777
     -4.17818     -1.69590      5.75662        -0.003359     -0.003036     -0.007374
     -6.69073     -3.14652      1.04221        -0.002787     -0.000910      0.000675
     -4.17818     -7.49839      1.04221         0.039028      0.077753      0.086671
      0.84693     -7.49839      1.04221         0.003175     -0.001782      0.000022
     -1.66562     -3.14652      1.04221        -0.004317      0.011610      0.007766
     -9.42982     -4.23739      5.75662        -0.005182      0.012580     -0.016010
    -11.94238      0.11449      5.75662         0.004352      0.002131     -0.009026
     -6.91727      0.11449      5.75662        -0.002813      0.004804     -0.010725
     -4.40471     -4.23739      5.75662         0.003404      0.003739     -0.006160
     -6.91727     -5.68801      1.04221         0.009384     -0.007019      0.003993
     -9.42982     -1.33614      1.04221        -0.006303     -0.012005      0.043215
     -4.40471     -1.33614      1.04221         0.014660     -0.000003      0.005469
     -1.89216     -5.68801      1.04221         0.001586      0.002970      0.000240
     -6.49244     -2.77046      5.75662         0.004863     -0.002784     -0.008918
     -9.00500      1.58141      5.75662         0.001579     -0.002715     -0.008576
     -3.97989      1.58141      5.75662         0.009989     -0.006053     -0.018983
     -1.46733     -2.77046      5.75662         0.003099      0.000715     -0.009873
     -3.97989     -4.22108      1.04221        -0.002271     -0.005033      0.001448
     -6.49244      0.13079      1.04221         0.003838     -0.004178      0.001600
     -1.46733      0.13079      1.04221        -0.190410      0.044317      0.141910
      1.04522     -4.22108      1.04221         0.002442     -0.004315     -0.001821
     -0.00908      0.00524      0.01703         0.325791     -0.187970     -0.639021
      2.51255     -4.35187      0.00000        -0.008861      0.018211     -0.023128
     -2.51255     -4.35187      0.00000         0.002151     -0.008051     -0.027158
     -5.02511      0.00000      0.00000        -0.022152      0.006356     -0.024528
     -2.51255      1.45062      4.71441        -0.014033      0.016035      0.038833
      0.00000     -2.90125      4.71441         0.007442     -0.020103      0.023913
     -5.02511     -2.90125      4.71441        -0.004506      0.002559      0.015987
     -7.53766      1.45062      4.71441         0.011937      0.000961      0.022309
     -7.53766     -4.35187      7.07162        -0.029974     -0.036911      0.030338
    -10.05022     -0.00000      7.07162        -0.001355      0.001752      0.002765
     -5.02511     -0.00000      7.07162        -0.000274      0.032465      0.020822
     -2.51255     -4.35187      7.07162         0.011496     -0.004702      0.000800
     -5.02511     -5.80250      2.35721        -0.000321      0.032800      0.020685
     -7.53766     -1.45062      2.35721         0.011277     -0.004830      0.000371
     -2.51255     -1.45062      2.35721        -0.030203     -0.037069      0.030360
      0.00000     -5.80250      2.35721        -0.001114      0.001801      0.002539
 -----------------------------------------------------------------------------------
    total drift:                               -0.001763      0.002943     -0.004840
```

## Frequencies at the wave vectors that the supercell holds, in THz

(0.500, 0.000, 0.000): 0.70 1.16 1.24 2.46 3.36 3.57 3.87 4.27 5.01 6.52 6.91 8.17 8.87 9.74 9.75 10.33 10.80 11.48 13.45 16.22 17.72 17.79 18.18 18.62

(0.000, 0.500, 0.000): 1.03 1.34 1.84 2.25 2.92 3.72 3.96 4.20 6.15 6.31 6.68 7.38 9.08 9.40 10.16 10.61 10.64 11.29 14.35 14.62 17.06 17.17 18.86 19.63

(0.000, 0.000, 0.500): 1.32 1.32 1.74 1.97 1.97 3.76 3.92 3.92 6.25 6.25 6.45 9.17 9.70 10.08 10.12 10.12 10.16 10.16 14.34 14.34 17.05 17.05 18.90 20.43
